# A shear to the peak of the stress for F1-1: SrLi2ThO4

Its self-consistent runs, the preliminary ones and those for corrections included. Energies and band edges depend on the cutoff and k-points, and different programs and functionals share no zero. A gap that is reported also takes in k-points off these meshes
| Program | Functional | Cutoff (eV) | Cell | Å³/atom | k-points | Energy (eV) | Band edges on its mesh (eV) | Pressure (GPa) | Largest force (eV/Å) |
| --- | --- | --- | --- | --- | --- | --- | --- | --- | --- |
| Our DFT code | r2scan+rvv10 | 500 | Li4Sr2Th2O8 | 12.834 | 26 | −38983.81767 | 8.1947 12.7550 | 0.002 | 0.0059 |
| Our DFT code | r2scan+rvv10 | 500 | Li4Sr2Th2O8 | 12.834 | 101 | −38983.81769 | 8.1948 12.7550 | 0.002 | 0.0059 |
| Our DFT code | r2scan+rvv10 | 500 | Li4Sr2Th2O8 | 12.834 | 42 | −38983.81345 | 8.1916 12.7503 | 0.203 | 0.0011 |
| Our DFT code | r2scan+rvv10 | 500 | Li4Sr2Th2O8 | 12.963 | 42 | −38983.80763 | 8.0690 12.5709 | −0.711 | 0.0005 |
| Our DFT code | r2scan+rvv10 | 500 | Li4Sr2Th2O8 | 12.963 | 42 | −38983.80169 | 8.0621 12.5880 | −0.940 | 0.0015 |
| Our DFT code | r2scan+rvv10 | 500 | Li4Sr2Th2O8 | 12.963 | 42 | −38983.80117 | 8.0841 12.6002 | −0.925 | 0.0015 |
| Our DFT code | r2scan+rvv10 | 500 | Li4Sr2Th2O8 | 12.834 | 42 | −38983.80882 | 8.2039 12.7497 | 0.177 | 0.0026 |
| Our DFT code | r2scan+rvv10 | 500 | Li4Sr2Th2O8 | 12.834 | 42 | −38983.80783 | 8.1810 12.7447 | 0.144 | 0.0011 |
| Our DFT code | r2scan+rvv10 | 500 | Li4Sr2Th2O8 | 12.867 | 42 | −38983.81454 | 8.1591 12.7059 | 0.001 | 0.0017 |
| Our DFT code | r2scan+rvv10 | 500 | Li4Sr2Th2O8 | 12.964 | 42 | −38983.76719 | 8.0521 12.5644 | −0.051 | 0.0018 |
| Our DFT code | r2scan+rvv10 | 500 | Li4Sr2Th2O8 | 12.958 | 42 | −38983.76734 | 8.0625 12.5750 | −0.002 | 0.0013 |
| Our DFT code | r2scan+rvv10 | 500 | Li4Sr2Th2O8 | 13.078 | 42 | −38983.62643 | 7.9291 12.4147 | −0.288 | 0.0007 |
| Our DFT code | r2scan+rvv10 | 500 | Li4Sr2Th2O8 | 13.041 | 42 | −38983.62678 | 7.9668 12.4616 | 0.004 | 0.0012 |
| Our DFT code | r2scan+rvv10 | 500 | Li4Sr2Th2O8 | 13.042 | 42 | −38983.62693 | 7.9660 12.4611 | −0.004 | 0.0017 |
| Our DFT code | r2scan+rvv10 | 500 | Li4Sr2Th2O8 | 13.126 | 42 | −38983.40337 | 7.8751 12.3521 | −0.449 | 0.0009 |
| Our DFT code | r2scan+rvv10 | 500 | Li4Sr2Th2O8 | 13.069 | 42 | −38983.40260 | 7.9319 12.4203 | 0.006 | 0.0016 |
| Our DFT code | r2scan+rvv10 | 500 | Li4Sr2Th2O8 | 13.070 | 42 | −38983.40289 | 7.9315 12.4205 | −0.002 | 0.0012 |
| Our DFT code | r2scan+rvv10 | 500 | Li4Sr2Th2O8 | 13.095 | 42 | −38983.11027 | 7.9085 12.3641 | −0.276 | 0.0087 |
| Our DFT code | r2scan+rvv10 | 500 | Li4Sr2Th2O8 | 13.062 | 42 | −38983.10796 | 7.9446 12.4031 | 0.035 | 0.0122 |
| Our DFT code | r2scan+rvv10 | 500 | Li4Sr2Th2O8 | 13.066 | 42 | −38983.10833 | 7.9405 12.3982 | −0.005 | 0.0119 |
| Our DFT code | r2scan+rvv10 | 500 | Li4Sr2Th2O8 | 13.060 | 42 | −38982.79283 | 7.9091 12.3382 | 0.249 | 0.0090 |
| Our DFT code | r2scan+rvv10 | 500 | Li4Sr2Th2O8 | 13.097 | 42 | −38982.79888 | 7.8805 12.2740 | 0.262 | 0.0075 |
| Our DFT code | r2scan+rvv10 | 500 | Li4Sr2Th2O8 | 13.163 | 42 | −38982.80410 | 7.8161 12.1752 | 0.145 | 0.0091 |
| Our DFT code | r2scan+rvv10 | 500 | Li4Sr2Th2O8 | 13.190 | 42 | −38982.80592 | 7.7875 12.1386 | 0.045 | 0.0100 |
| Our DFT code | r2scan+rvv10 | 500 | Li4Sr2Th2O8 | 13.200 | 42 | −38982.80665 | 7.7761 12.1236 | −0.028 | 0.0047 |
| Our DFT code | r2scan+rvv10 | 500 | Li4Sr2Th2O8 | 13.068 | 42 | −38983.26230 | 7.9380 12.4116 | 0.001 | 0.0024 |
| Our DFT code | r2scan+rvv10 | 500 | Li4Sr2Th2O8 | 13.133 | 42 | −38982.95026 | 7.8702 12.2566 | −0.077 | 0.0077 |
| Our DFT code | r2scan+rvv10 | 500 | Li4Sr2Th2O8 | 13.123 | 42 | −38982.95014 | 7.8793 12.2733 | −0.044 | 0.0092 |
| Our DFT code | r2scan+rvv10 | 500 | Li4Sr2Th2O8 | 13.116 | 42 | −38982.95016 | 7.8863 12.2825 | −0.023 | 0.0085 |
| Our DFT code | r2scan+rvv10 | 500 | Li4Sr2Th2O8 | 13.087 | 42 | −38982.94974 | 7.9151 12.3280 | 0.053 | 0.0075 |
| Our DFT code | r2scan+rvv10 | 500 | Li4Sr2Th2O8 | 13.108 | 42 | −38982.95015 | 7.8950 12.2970 | −0.016 | 0.0042 |
| Our DFT code | r2scan+rvv10 | 500 | Li4Sr2Th2O8 | 13.067 | 42 | −38983.18661 | 7.9405 12.4056 | −0.008 | 0.0033 |
| Our DFT code | r2scan+rvv10 | 500 | Li4Sr2Th2O8 | 13.087 | 42 | −38983.02853 | 7.9240 12.3492 | −0.086 | 0.0116 |
| Our DFT code | r2scan+rvv10 | 500 | Li4Sr2Th2O8 | 13.077 | 42 | −38983.02838 | 7.9338 12.3618 | 0.004 | 0.0118 |
